# A pull to the peak of the stress for S27: Fr3Pd5

Its self-consistent runs, the preliminary ones and those for corrections included. Energies and band edges depend on the cutoff and k-points, and different programs and functionals share no zero
| Program | Functional | Cutoff (eV) | Cell | Å³/atom | k-points | Energy (eV) | Pressure (GPa) | Largest force (eV/Å) |
| --- | --- | --- | --- | --- | --- | --- | --- | --- |
| Our DFT code | r2scan+rvv10 | 500 | Fr6Pd10 | 35.071 | 38 | −158165.13525 | −0.000 | 0.0003 |
| Our DFT code | r2scan+rvv10 | 500 | Fr6Pd10 | 35.187 | 98 | −158165.14044 | 0.011 | 0.0039 |
| Our DFT code | r2scan+rvv10 | 500 | Fr6Pd10 | 35.340 | 71 | −158165.12673 | −0.283 | 0.0010 |
| Our DFT code | r2scan+rvv10 | 500 | Fr6Pd10 | 35.695 | 71 | −158165.11721 | −0.589 | 0.0013 |
| Our DFT code | r2scan+rvv10 | 500 | Fr6Pd10 | 35.695 | 71 | −158165.12410 | −0.424 | 0.0005 |
| Our DFT code | r2scan+rvv10 | 500 | Fr6Pd10 | 35.339 | 71 | −158165.12083 | −0.513 | 0.0007 |
| Our DFT code | r2scan+rvv10 | 500 | Fr6Pd10 | 35.339 | 71 | −158165.12260 | −0.298 | 0.0008 |
| Our DFT code | r2scan+rvv10 | 500 | Fr6Pd10 | 35.339 | 71 | −158165.11708 | −0.304 | 0.0015 |
| Our DFT code | r2scan+rvv10 | 500 | Fr6Pd10 | 35.307 | 71 | −158165.12696 | −0.267 | 0.0021 |
| Our DFT code | r2scan+rvv10 | 500 | Fr6Pd10 | 35.640 | 71 | −158164.92029 | −1.015 | 0.0007 |
| Our DFT code | r2scan+rvv10 | 500 | Fr6Pd10 | 35.704 | 71 | −158164.92190 | −1.013 | 0.0006 |
| Our DFT code | r2scan+rvv10 | 500 | Fr6Pd10 | 35.781 | 71 | −158164.92215 | −1.015 | 0.0005 |
| Our DFT code | r2scan+rvv10 | 500 | Fr6Pd10 | 36.368 | 71 | −158164.35076 | −1.682 | 0.0045 |
| Our DFT code | r2scan+rvv10 | 500 | Fr6Pd10 | 36.223 | 71 | −158164.35382 | −1.727 | 0.0066 |
| Our DFT code | r2scan+rvv10 | 500 | Fr6Pd10 | 36.192 | 71 | −158164.35446 | −1.716 | 0.0057 |
| Our DFT code | r2scan+rvv10 | 500 | Fr6Pd10 | 36.261 | 71 | −158164.35450 | −1.721 | 0.0041 |
| Our DFT code | r2scan+rvv10 | 500 | Fr6Pd10 | 36.681 | 71 | −158163.64865 | −2.073 | 0.0057 |
| Our DFT code | r2scan+rvv10 | 500 | Fr6Pd10 | 36.381 | 71 | −158163.69210 | −1.779 | 0.0034 |
| Our DFT code | r2scan+rvv10 | 500 | Fr6Pd10 | 36.167 | 71 | −158163.71202 | −1.415 | 0.0032 |
| Our DFT code | r2scan+rvv10 | 500 | Fr6Pd10 | 36.235 | 71 | −158163.71543 | −1.344 | 0.0064 |
| Our DFT code | r2scan+rvv10 | 500 | Fr6Pd10 | 36.028 | 71 | −158164.67125 | −1.407 | 0.0050 |
| Our DFT code | r2scan+rvv10 | 500 | Fr6Pd10 | 36.008 | 71 | −158164.67134 | −1.407 | 0.0034 |
| Our DFT code | r2scan+rvv10 | 500 | Fr6Pd10 | 36.478 | 71 | −158163.99092 | −1.926 | 0.0031 |
| Our DFT code | r2scan+rvv10 | 500 | Fr6Pd10 | 36.455 | 71 | −158163.99318 | −1.921 | 0.0110 |
| Our DFT code | r2scan+rvv10 | 500 | Fr6Pd10 | 36.360 | 71 | −158164.17799 | −1.821 | 0.0074 |
| Our DFT code | r2scan+rvv10 | 500 | Fr6Pd10 | 36.545 | 71 | −158163.80148 | −2.002 | 0.0098 |
| Our DFT code | r2scan+rvv10 | 500 | Fr6Pd10 | 36.594 | 71 | −158163.84089 | −2.051 | 0.0044 |
| Our DFT code | r2scan+rvv10 | 500 | Fr6Pd10 | 36.468 | 71 | −158164.00524 | −1.632 | 0.0055 |
| Our DFT code | r2scan+rvv10 | 500 | Fr6Pd10 | 36.413 | 71 | −158164.22947 | −1.451 | 0.0013 |
| Our DFT code | r2scan+rvv10 | 500 | Fr6Pd10 | 36.312 | 71 | −158164.43774 | −1.040 | 0.0046 |
| Our DFT code | r2scan+rvv10 | 500 | Fr6Pd10 | 36.982 | 71 | −158164.57026 | −1.221 | 0.0051 |
| Our DFT code | r2scan+rvv10 | 500 | Fr6Pd10 | 36.685 | 71 | −158164.58381 | −1.483 | 0.0029 |
| Our DFT code | r2scan+rvv10 | 500 | Fr6Pd10 | 36.202 | 71 | −158164.58808 | −1.411 | 0.0052 |
| Our DFT code | r2scan+rvv10 | 500 | Fr6Pd10 | 35.860 | 71 | −158164.59111 | −1.369 | 0.0041 |
| Our DFT code | r2scan+rvv10 | 500 | Fr6Pd10 | 35.828 | 71 | −158164.59239 | −1.368 | 0.0049 |
